# Local structure and the atoms' vibrations: CsRbTlCoCl6, polymorph S1484

The nominal charges in CsRbTlCoCl6 are Cs +1, Rb +1, Tl +1, Co +3 and Cl -1.

Local structure and the atoms' vibrations of polymorph S1484: near contacts, from the learned potential's harmonic phonons
| Pair | Contacts in the primitive cell | Mean length (Å) | Static variance (Å²) | Thermal σ² at 20 K (Å²) | At 300 K | Range of lengths (Å) | Range of σ² at 300 K |
| --- | --- | --- | --- | --- | --- | --- | --- |
| Co–Cl | 8 | 2.264 | 0.0007 | 0.0024 | 0.0041 | 2.245 to 2.315 | 0.0037 to 0.0051 |
| Rb–Cl | 18 | 3.473 | 0.0198 | 0.0114 | 0.0927 | 3.177 to 3.708 | 0.0194 to 0.3996 |
| Cs–Cl from 3.43 Å | 17 | 3.542 | 0.0092 | 0.0067 | 0.0411 | 3.433 to 3.723 | 0.0216 to 0.0663 |
| Cs–Cl from 4.31 Å | 3 | 4.393 | 0.0036 | 0.0114 | 0.1064 | 4.310 to 4.451 | 0.0825 to 0.1273 |
| Tl–Cl from 2.50 Å | 4 | 2.498 | 0.0000 | 0.0023 | 0.0054 | 2.497 to 2.498 | 0.0053 to 0.0055 |
| Tl–Cl from 2.78 Å | 2 | 2.783 | 0.0000 | 0.0043 | 0.0186 | 2.780 to 2.786 | 0.0185 to 0.0187 |
| Rb–Co from 3.81 Å | 1 | 3.808 | 0.0000 | 0.0049 | 0.0261 | 3.808 to 3.808 | 0.0261 to 0.0261 |
| Rb–Co from 4.27 Å | 5 | 4.389 | 0.0131 | 0.0076 | 0.0625 | 4.272 to 4.582 | 0.0448 to 0.0889 |
| Cs–Co from 3.87 Å | 1 | 3.867 | 0.0000 | 0.0042 | 0.0240 | 3.867 to 3.867 | 0.0240 to 0.0240 |
| Cs–Co from 4.38 Å | 2 | 4.385 | 0.0000 | 0.0054 | 0.0382 | 4.385 to 4.385 | 0.0382 to 0.0382 |

The atoms' vibrations in S1484, where β is the reduced partition function ratio for a nominal isotope one unit heavier than the element's mean mass
| Element | Kinetic energy at 300 K (meV) | Mean force constant (N/m) | 1000 ln β per mass unit at 300 K | At 600 K |
| --- | --- | --- | --- | --- |
| Cl | 40.95 | 63 | 2.31 | 0.59 |
| Co | 42.22 | 166 | 2.22 | 0.57 |
| Rb | 39.11 | 22 | 0.15 | 0.04 |
| Cs | 39.02 | 26 | 0.07 | 0.02 |
| Tl | 39.33 | 91 | 0.10 | 0.03 |

Limits and warnings
The motion is harmonic, so the peaks are symmetric. These values have no error bar of their own.
As relaxed in the potential, S1484 has only the symmetry P1 within the tolerance used, so tensors' entries that DFT's Cm forbids, and small differences between its equal sites, shouldn't be trusted.
With the force constants interpolated between the supercell's own wave vectors, S1484 has imaginary modes down to 0.14i THz, which are left out of any sum that meets them. At q = (−1/4, −1/12, −1/12) in the conventional cell's reciprocal axes, interpolation gives 0.14i THz, and a supercell that holds that wave vector gives 0.22 THz. So that mode is an artefact of the interpolation.
The potential has no spins, so magnetic order, its heat capacity and its coupling to the lattice are left out.
In S1484 84% of the rms force at 300 K isn't harmonic, so its values at that temperature and above are rough.
For Rb in S1484 76% of the rms force isn't harmonic at 100 K, so that element's motion is rough from there.
No separate long-range electric term is added to the phonons, so the splitting of longitudinal from transverse optical modes is missing at Γ and rough near it.

Wall time and hardware
The phonons, the pair distributions and the neutron spectra together, in the learned potential, for S1484 (20 atoms in the cell): 7 s on one H100 and 20 CPU cores, both shared with up to five other calculations.
